# Inelastic neutron scattering: Sr3V5F26, polymorph S33

The nominal charges in Sr3V5F26 are Sr +2, V +4 and F -1.

Inelastic neutron scattering of polymorph S33: peaks of a powder's coherent one-phonon spectrum at 20 K, from the learned potential's phonons, averaged over Q from 2 to 10 1/Å
A peak is a bin, 1.29 meV wide, that stands over three combined standard errors above the dip between it and any higher one. The search starts after the first bin that lies wholly above 0.1 THz, and at most the ten highest are listed.
| Energy (meV) | THz | S (fm² per meV and atom) | Standard error of S over ten batches of directions |
| --- | --- | --- | --- |
| 5.8 | 1.40 | 0.2241 | ±0.0031 |
| 14.8 | 3.58 | 0.1171 | ±0.0016 |
| 20.0 | 4.83 | 0.0918 | ±0.0007 |
| 23.8 | 5.76 | 0.0683 | ±0.0014 |
| 29.0 | 7.01 | 0.0486 | ±0.0007 |
| 34.1 | 8.25 | 0.0652 | ±0.0006 |
| 38.0 | 9.19 | 0.0572 | ±0.0006 |
| 41.9 | 10.12 | 0.0284 | ±0.0005 |
| 47.0 | 11.37 | 0.0231 | ±0.0004 |
| 63.8 | 15.42 | 0.0141 | ±0.0004 |

Limits and warnings
The bars cover the sampling alone. Incoherent scattering, absorption, scattering by several phonons and the modes' widths are left out, as is which Q and E an instrument can reach.
For these phonons DFT's structure of S33 was relaxed afresh in the learned potential, which changed it by 4.2% in volume and up to 0.83 Å in an atom's place. The phonons are those of the result, which can differ from the search's structure too.
In S33 52% of the rms force at 600 K isn't harmonic, so its values at that temperature and above are rough.
For F in S33 43% of the rms force isn't harmonic at 300 K, so that element's motion is rough from there.
No separate long-range electric term is added to the phonons, so the splitting of longitudinal from transverse optical modes is missing at Γ and rough near it.
The potential has no spins, and magnetic scattering is left out.

Wall time and hardware
The phonons, the pair distributions and the neutron spectra together, in the learned potential, for S33 (34 atoms in the cell): 59 s on one H100 and 20 CPU cores, both shared with up to five other calculations.


Relaxed in the learned potential, S33 has the same structure as S42 and S4, with no atom over 0.01 Å from its counterpart. So
  these values are that one structure's, and can't tell those polymorphs apart.